# A search for the first reaction for F1-1: LiInAgAuI6

Its self-consistent runs, the preliminary ones and those for corrections included. Energies and band edges depend on the cutoff and k-points, and different programs and functionals share no zero
| Program | Functional | Cutoff (eV) | Cell | Å³/atom | k-points | Energy (eV) | Pressure (GPa) | Largest force (eV/Å) |
| --- | --- | --- | --- | --- | --- | --- | --- | --- |
| VASP | r2scan+rvv10 (spin) | 500 | Li1I1 | 26.575 | 10 | −31.13830 |  | 0.0000 |
| VASP | r2scan+rvv10 | 600 | Li1I1 | 26.802 | 8 | −31.13117 | −0.007 | 0.0000 |
| VASP | r2scan+rvv10 | 600 | Li1I1 | 26.802 | 20 | −31.14551 | −0.154 | 0.0000 |
| VASP | r2scan+rvv10 (spin) | 500 | Au2Ag2I8 | 33.120 | 6 | −332.74737 |  | 0.1972 |
| VASP | r2scan+rvv10 | 600 | Au2Ag2I8 | 33.364 | 6 | −332.82670 | 0.016 | 0.0103 |
| VASP | r2scan+rvv10 | 600 | Au2Ag2I8 | 33.364 | 26 | −332.74585 | 0.071 | 0.0742 |
| VASP | r2scan+rvv10 (spin) | 500 | Au2Ag2I8 | 33.364 | 14 | −332.69211 |  | 0.0684 |
| VASP | r2scan+rvv10 | 500 | Au2Ag2I8 | 33.364 | 14 | −332.69211 |  | 0.0691 |
| VASP | r2scan+rvv10 (spin) | 500 | Au2Ag2I8 | 33.364 | 14 | −332.69211 |  | 0.0688 |
| VASP | r2scan+rvv10 (spin) | 500 | Au2Ag2I8 | 33.364 | 14 | −332.69211 |  | 0.0687 |
| VASP | r2scan+rvv10 | 600 | Au2Ag2I8 | 33.364 | 42 | −332.74704 | 0.070 | 0.0721 |
| VASP | r2scan+rvv10 (spin) | 500 | In1Ag1I4 | 42.815 | 5 | −141.28781 |  | 0.0257 |
| VASP | r2scan+rvv10 | 600 | In1Ag1I4 | 40.975 | 5 | −141.33024 | −0.001 | 0.0044 |
| VASP | r2scan+rvv10 | 600 | In1Ag1I4 | 40.975 | 14 | −141.37982 | −0.116 | 0.0291 |
| VASP | r2scan+rvv10 (spin) | 500 | Li4In4I16 | 40.375 | 4 | −515.31622 |  | 0.0679 |
| VASP | r2scan+rvv10 | 600 | Li4In4I16 | 38.089 | 3 | −515.47320 | 0.016 | 0.0076 |
| VASP | r2scan+rvv10 | 600 | Li4In4I16 | 38.089 | 11 | −515.50469 | −0.021 | 0.0137 |
| VASP | r2scan+rvv10 (spin) | 500 | Ag1Au7 | 17.760 | 8 | −364.59059 |  | 0.0000 |
| VASP | r2scan+rvv10 | 600 | Ag1Au7 | 17.318 | 8 | −364.68703 | −0.033 | 0.0000 |
| VASP | r2scan+rvv10 (spin) | 500 | Ag1Au7 | 17.318 | 16 | −364.86105 |  | 0.0000 |
| VASP | r2scan+rvv10 | 500 | Ag1Au7 | 17.318 | 16 | −364.86104 |  | 0.0000 |
| VASP | r2scan+rvv10 | 600 | Ag1Au7 | 17.318 | 20 | −364.96499 | −0.861 | 0.0000 |
| VASP | r2scan+rvv10 (spin) | 500 | Pt7I15 | 32.943 | 3 | −726.05052 |  | 0.3284 |
| VASP | r2scan+rvv10 | 600 | Pt7I15 | 32.618 | 4 | −726.64417 | 0.033 | 0.0054 |
| VASP | r2scan+rvv10 (spin) | 500 | Pt7I15 | 32.618 | 4 | −726.59794 |  | 0.0033 |
| VASP | r2scan+rvv10 | 500 | Pt7I15 | 32.618 | 4 | −726.59337 |  | 0.0049 |
| VASP | r2scan+rvv10 (spin) | 500 | Pt7I15 | 32.618 | 4 | −726.59365 |  | 0.0022 |
| VASP | r2scan+rvv10 (spin) | 500 | Pt7I15 | 32.618 | 6 | −726.59772 |  | 0.0044 |
| VASP | r2scan+rvv10 | 600 | Pt7I15 | 32.618 | 8 | −726.75569 | −0.063 | 0.0149 |
| VASP | r2scan+rvv10 (spin) | 500 | In1Pt3 | 16.169 | 10 | −177.14103 |  | 0.0000 |
| VASP | r2scan+rvv10 | 600 | In1Pt3 | 16.042 | 10 | −177.14230 | 0.048 | 0.0000 |
| VASP | r2scan+rvv10 (spin) | 500 | In1Pt3 | 16.042 | 28 | −177.14745 |  | 0.0000 |
| VASP | r2scan+rvv10 | 500 | In1Pt3 | 16.042 | 28 | −177.14745 |  | 0.0000 |
| VASP | r2scan+rvv10 | 600 | In1Pt3 | 16.042 | 84 | −177.16849 | −0.323 | 0.0000 |
| VASP | r2scan+rvv10 (spin) | 500 | Li8Ag2I10 | 33.340 | 4 | −336.18604 |  | 0.0665 |
| VASP | r2scan+rvv10 | 600 | Li8Ag2I10 | 32.834 | 4 | −336.28969 | 0.006 | 0.0162 |
| VASP | r2scan+rvv10 | 600 | Li8Ag2I10 | 32.834 | 8 | −336.31798 | −0.052 | 0.0171 |
| VASP | r2scan+rvv10 (spin) | 500 | Li4Pt2I12 | 33.613 | 4 | −423.42688 |  | 0.0839 |
| VASP | r2scan+rvv10 | 600 | Li4Pt2I12 | 32.043 | 4 | −423.53974 | −0.007 | 0.0012 |
| VASP | r2scan+rvv10 | 600 | Li4Pt2I12 | 32.043 | 9 | −423.54069 | −0.002 | 0.0016 |
| VASP | r2scan+rvv10 (spin) | 500 | Ag4I4 | 34.133 | 8 | −174.39023 |  | 0.0677 |
| VASP | r2scan+rvv10 | 600 | Ag4I4 | 32.146 | 4 | −174.52116 | 0.008 | 0.0123 |
| VASP | r2scan+rvv10 | 600 | Ag4I4 | 32.146 | 16 | −174.55678 | −0.095 | 0.0180 |
